# A pull to the peak of the stress for S1: CsNa5O3

Its self-consistent runs, the preliminary ones and those for corrections included. Energies and band edges depend on the cutoff and k-points, and different programs and functionals share no zero. A gap that is reported also takes in k-points off these meshes
| Program | Functional | Cutoff (eV) | Cell | Å³/atom | k-points | Energy (eV) | Band edges on its mesh (eV) | Pressure (GPa) | Largest force (eV/Å) |
| --- | --- | --- | --- | --- | --- | --- | --- | --- | --- |
| Our DFT code | r2scan+rvv10 | 500 | Cs2Na10O6 | 15.954 | 10 | −29667.25418 | 4.8467 7.2796 | −0.005 | 0.0017 |
| Our DFT code | r2scan+rvv10 | 500 | Cs2Na10O6 | 15.954 | 25 | −29667.25436 | 4.8465 7.2796 | −0.004 | 0.0018 |
| Our DFT code | r2scan+rvv10 | 500 | Cs2Na10O6 | 16.024 | 12 | −29667.25094 | 4.8181 7.2246 | −0.028 | 0.0002 |
| Our DFT code | r2scan+rvv10 | 500 | Cs2Na10O6 | 16.252 | 12 | −29667.24371 | 4.6993 7.0513 | −0.634 | 0.0004 |
| Our DFT code | r2scan+rvv10 | 500 | Cs2Na10O6 | 16.058 | 12 | −29667.25118 | 4.8002 7.1986 | −0.123 | 0.0009 |
| Our DFT code | r2scan+rvv10 | 500 | Cs2Na10O6 | 16.362 | 12 | −29667.20868 | 4.6715 6.8279 | −0.237 | 0.0003 |
| Our DFT code | r2scan+rvv10 | 500 | Cs2Na10O6 | 16.415 | 12 | −29667.20926 | 4.6448 6.7839 | −0.364 | 0.0008 |
| Our DFT code | r2scan+rvv10 | 500 | Cs2Na10O6 | 16.418 | 12 | −29667.20925 | 4.6431 6.7816 | −0.373 | 0.0007 |
| Our DFT code | r2scan+rvv10 | 500 | Cs2Na10O6 | 16.888 | 12 | −29667.12459 | 4.4626 5.8612 | −0.080 | 0.0005 |
| Our DFT code | r2scan+rvv10 | 500 | Cs2Na10O6 | 17.007 | 12 | −29667.12766 | 4.4085 5.7686 | −0.300 | 0.0009 |
| Our DFT code | r2scan+rvv10 | 500 | Cs2Na10O6 | 17.028 | 12 | −29667.12771 | 4.3987 5.7521 | −0.337 | 0.0017 |
| Our DFT code | r2scan+rvv10 | 500 | Cs2Na10O6 | 16.239 | 12 | −29667.23519 | 4.7192 7.0257 | −0.298 | 0.0007 |
| Our DFT code | r2scan+rvv10 | 500 | Cs2Na10O6 | 16.228 | 12 | −29667.23519 | 4.7245 7.0334 | −0.269 | 0.0020 |
| Our DFT code | r2scan+rvv10 | 500 | Cs2Na10O6 | 16.723 | 12 | −29667.16738 | 4.5168 6.2742 | −0.431 | 0.0012 |
| Our DFT code | r2scan+rvv10 | 500 | Cs2Na10O6 | 16.710 | 12 | −29667.16743 | 4.5224 6.2820 | −0.394 | 0.0020 |
| Our DFT code | r2scan+rvv10 | 500 | Cs2Na10O6 | 16.564 | 12 | −29667.18873 | 4.5826 6.5432 | −0.407 | 0.0018 |
| Our DFT code | r2scan+rvv10 | 500 | Cs2Na10O6 | 16.559 | 12 | −29667.18873 | 4.5849 6.5465 | −0.393 | 0.0014 |
| Our DFT code | r2scan+rvv10 | 500 | Cs2Na10O6 | 16.869 | 12 | −29667.14675 | 4.4591 6.0104 | −0.382 | 0.0011 |
| Our DFT code | r2scan+rvv10 | 500 | Cs2Na10O6 | 16.866 | 12 | −29667.14675 | 4.4605 6.0122 | −0.374 | 0.0016 |
